# Phonons of F1-1 in DFT: Na3Hg2HN6O19

Calculated with VASP (r²SCAN+rVV10) and phonopy.

## The displacements

| Run | Atom | Displacement (Å) | Energy above the undisplaced cell (meV) | Restoring force over displacement (eV/Å²) | Electronic steps |
| --- | --- | --- | --- | --- | --- |
| 1 | H 1 | 0.0200 0.0000 −0.0000 | 6.75 | 26.170 | 10 |
| 2 | H 1 | 0.0000 0.0200 0.0000 | 2.60 | 5.278 | 10 |
| 3 | H 1 | −0.0005 0.0000 0.0200 | 5.06 | 17.667 | 10 |
| 4 | N 3 | 0.0200 0.0000 −0.0000 | 12.97 | 57.158 | 10 |
| 5 | N 3 | 0.0000 0.0200 0.0000 | 12.97 | 56.604 | 10 |
| 6 | N 3 | −0.0005 0.0000 0.0200 | 13.44 | 59.691 | 10 |
| 7 | N 4 | 0.0200 0.0000 −0.0000 | 12.87 | 55.360 | 10 |
| 8 | N 4 | 0.0000 0.0200 0.0000 | 9.44 | 40.120 | 10 |
| 9 | N 4 | −0.0005 0.0000 0.0200 | 16.60 | 75.482 | 10 |
| 10 | N 5 | 0.0200 0.0000 −0.0000 | 10.87 | 46.614 | 10 |
| 11 | N 5 | 0.0000 0.0200 0.0000 | 14.29 | 65.085 | 10 |
| 12 | N 5 | −0.0005 0.0000 0.0200 | 14.78 | 65.378 | 10 |
| 13 | N 7 | 0.0200 0.0000 −0.0000 | 13.09 | 56.366 | 10 |
| 14 | N 7 | 0.0000 0.0200 0.0000 | 14.45 | 65.011 | 10 |
| 15 | N 7 | −0.0005 0.0000 0.0200 | 11.58 | 51.307 | 10 |
| 16 | N 9 | 0.0200 0.0000 −0.0000 | 7.24 | 28.511 | 10 |
| 17 | N 9 | 0.0000 0.0200 0.0000 | 17.34 | 78.081 | 10 |
| 18 | N 9 | −0.0005 0.0000 0.0200 | 14.32 | 63.225 | 10 |
| 19 | N 12 | 0.0200 0.0000 −0.0000 | 17.26 | 79.471 | 10 |
| 20 | N 12 | 0.0000 0.0200 0.0000 | 9.76 | 41.601 | 10 |
| 21 | N 12 | −0.0005 0.0000 0.0200 | 12.34 | 54.230 | 10 |
| 22 | O 15 | 0.0200 0.0000 −0.0000 | 4.23 | 13.192 | 10 |
| 23 | O 15 | 0.0000 0.0200 0.0000 | 8.69 | 36.312 | 10 |
| 24 | O 15 | −0.0005 0.0000 0.0200 | 5.80 | 21.498 | 10 |
| 25 | O 16 | 0.0200 0.0000 −0.0000 | 2.71 | 4.837 | 10 |
| 26 | O 16 | 0.0000 0.0200 0.0000 | 5.55 | 19.757 | 10 |
| 27 | O 16 | −0.0005 0.0000 0.0200 | 10.35 | 44.036 | 10 |
| 28 | O 17 | 0.0200 0.0000 −0.0000 | 4.96 | 17.337 | 10 |
| 29 | O 17 | 0.0000 0.0200 0.0000 | 10.29 | 43.519 | 10 |
| 30 | O 17 | −0.0005 0.0000 0.0200 | 3.63 | 10.518 | 10 |
| 31 | O 18 | 0.0200 0.0000 −0.0000 | 2.54 | 5.203 | 10 |
| 32 | O 18 | 0.0000 0.0200 0.0000 | 11.94 | 52.827 | 10 |
| 33 | O 18 | −0.0005 0.0000 0.0200 | 5.25 | 18.734 | 10 |
| 34 | O 19 | 0.0200 0.0000 −0.0000 | 10.99 | 46.974 | 10 |
| 35 | O 19 | 0.0000 0.0200 0.0000 | 3.81 | 11.609 | 10 |
| 36 | O 19 | −0.0005 0.0000 0.0200 | 3.76 | 10.778 | 10 |
| 37 | O 20 | 0.0200 0.0000 −0.0000 | 5.56 | 21.373 | 10 |
| 38 | O 20 | 0.0000 0.0200 0.0000 | 5.02 | 17.675 | 10 |
| 39 | O 20 | −0.0005 0.0000 0.0200 | 9.34 | 36.040 | 10 |
| 40 | O 21 | 0.0200 0.0000 −0.0000 | 8.80 | 37.639 | 10 |
| 41 | O 21 | 0.0000 0.0200 0.0000 | 4.10 | 13.189 | 10 |
| 42 | O 21 | −0.0005 0.0000 0.0200 | 7.03 | 25.943 | 10 |
| 43 | O 22 | 0.0200 0.0000 −0.0000 | 5.14 | 18.642 | 10 |
| 44 | O 22 | 0.0000 0.0200 0.0000 | 5.09 | 17.486 | 10 |
| 45 | O 22 | −0.0005 0.0000 0.0200 | 7.65 | 30.064 | 10 |
| 46 | O 23 | 0.0200 0.0000 −0.0000 | 5.53 | 20.367 | 10 |
| 47 | O 23 | 0.0000 0.0200 0.0000 | 3.55 | 9.295 | 10 |
| 48 | O 23 | −0.0005 0.0000 0.0200 | 11.54 | 49.943 | 10 |
| 49 | O 24 | 0.0200 0.0000 −0.0000 | 7.99 | 32.422 | 10 |
| 50 | O 24 | 0.0000 0.0200 0.0000 | 6.37 | 24.316 | 10 |
| 51 | O 24 | −0.0005 0.0000 0.0200 | 3.93 | 12.063 | 10 |
| 52 | O 25 | 0.0200 0.0000 −0.0000 | 8.38 | 33.133 | 10 |
| 53 | O 25 | 0.0000 0.0200 0.0000 | 5.02 | 17.174 | 10 |
| 54 | O 25 | −0.0005 0.0000 0.0200 | 4.41 | 14.327 | 10 |
| 55 | O 26 | 0.0200 0.0000 −0.0000 | 3.35 | 9.038 | 10 |
| 56 | O 26 | 0.0000 0.0200 0.0000 | 5.85 | 22.378 | 10 |
| 57 | O 26 | −0.0005 0.0000 0.0200 | 8.25 | 31.684 | 10 |
| 58 | O 27 | 0.0200 0.0000 −0.0000 | 4.83 | 17.864 | 10 |
| 59 | O 27 | 0.0000 0.0200 0.0000 | 10.31 | 40.810 | 10 |
| 60 | O 27 | −0.0005 0.0000 0.0200 | 4.11 | 12.379 | 10 |
| 61 | O 28 | 0.0200 0.0000 −0.0000 | 5.30 | 18.574 | 10 |
| 62 | O 28 | 0.0000 0.0200 0.0000 | 3.75 | 10.548 | 10 |
| 63 | O 28 | −0.0005 0.0000 0.0200 | 9.90 | 43.132 | 10 |
| 64 | O 29 | 0.0200 0.0000 −0.0000 | 6.92 | 26.086 | 10 |
| 65 | O 29 | 0.0000 0.0200 0.0000 | 4.40 | 13.777 | 10 |
| 66 | O 29 | −0.0005 0.0000 0.0200 | 8.10 | 32.851 | 10 |
| 67 | O 32 | 0.0200 0.0000 −0.0000 | 2.87 | 6.948 | 10 |
| 68 | O 32 | 0.0000 0.0200 0.0000 | 8.97 | 37.023 | 10 |
| 69 | O 32 | −0.0005 0.0000 0.0200 | 7.30 | 29.358 | 10 |
| 70 | O 33 | 0.0200 0.0000 −0.0000 | 9.76 | 40.802 | 10 |
| 71 | O 33 | 0.0000 0.0200 0.0000 | 4.35 | 12.793 | 10 |
| 72 | O 33 | −0.0005 0.0000 0.0200 | 6.98 | 26.100 | 10 |
| 73 | O 40 | 0.0200 0.0000 −0.0000 | 4.26 | 13.097 | 10 |
| 74 | O 40 | 0.0000 0.0200 0.0000 | 9.00 | 36.956 | 10 |
| 75 | O 40 | −0.0005 0.0000 0.0200 | 4.81 | 17.335 | 10 |
| 76 | O 47 | 0.0200 0.0000 −0.0000 | 7.35 | 28.972 | 10 |
| 77 | O 47 | 0.0000 0.0200 0.0000 | 4.11 | 12.438 | 10 |
| 78 | O 47 | −0.0005 0.0000 0.0200 | 6.96 | 26.532 | 10 |
| 79 | Na 53 | 0.0200 0.0000 −0.0000 | 2.25 | 3.026 | 10 |
| 80 | Na 53 | 0.0000 0.0200 0.0000 | 2.04 | 2.698 | 10 |
| 81 | Na 53 | −0.0005 0.0000 0.0200 | 2.30 | 3.465 | 10 |
| 82 | Na 54 | 0.0200 0.0000 −0.0000 | 2.13 | 2.905 | 10 |
| 83 | Na 54 | 0.0000 0.0200 0.0000 | 2.26 | 3.863 | 10 |
| 84 | Na 54 | −0.0005 0.0000 0.0200 | 2.11 | 2.304 | 10 |
| 85 | Na 55 | 0.0200 0.0000 −0.0000 | 2.19 | 2.935 | 10 |
| 86 | Na 55 | 0.0000 0.0200 0.0000 | 2.29 | 3.465 | 10 |
| 87 | Na 55 | −0.0005 0.0000 0.0200 | 2.49 | 4.101 | 10 |
| 88 | Hg 59 | 0.0200 0.0000 −0.0000 | 2.92 | 7.079 | 10 |
| 89 | Hg 59 | 0.0000 0.0200 0.0000 | 2.34 | 3.982 | 10 |
| 90 | Hg 59 | −0.0005 0.0000 0.0200 | 3.96 | 12.068 | 10 |
| 91 | Hg 60 | 0.0200 0.0000 −0.0000 | 2.33 | 3.936 | 10 |
| 92 | Hg 60 | 0.0000 0.0200 0.0000 | 4.91 | 17.220 | 10 |
| 93 | Hg 60 | −0.0005 0.0000 0.0200 | 2.76 | 6.319 | 10 |
| 94 | H 1 | −0.0200 0.0000 0.0000 | 6.45 | 24.271 | 10 |
| 95 | H 1 | 0.0000 −0.0200 0.0000 | 2.54 | 4.875 | 10 |
| 96 | H 1 | 0.0005 0.0000 −0.0200 | 5.29 | 18.517 | 10 |
| 97 | N 3 | −0.0200 0.0000 0.0000 | 13.27 | 58.487 | 10 |
| 98 | N 3 | 0.0000 −0.0200 0.0000 | 13.18 | 58.640 | 10 |
| 99 | N 3 | 0.0005 0.0000 −0.0200 | 13.14 | 57.649 | 10 |
| 100 | N 4 | −0.0200 0.0000 0.0000 | 12.96 | 58.256 | 10 |
| 101 | N 4 | 0.0000 −0.0200 0.0000 | 9.55 | 39.226 | 10 |
| 102 | N 4 | 0.0005 0.0000 −0.0200 | 16.81 | 76.180 | 10 |
| 103 | N 5 | −0.0200 0.0000 0.0000 | 10.82 | 46.205 | 10 |
| 104 | N 5 | 0.0000 −0.0200 0.0000 | 14.08 | 61.301 | 10 |
| 105 | N 5 | 0.0005 0.0000 −0.0200 | 14.52 | 65.622 | 10 |
| 106 | N 7 | −0.0200 0.0000 0.0000 | 13.07 | 58.914 | 10 |
| 107 | N 7 | 0.0000 −0.0200 0.0000 | 14.80 | 65.784 | 10 |
| 108 | N 7 | 0.0005 0.0000 −0.0200 | 11.77 | 49.904 | 10 |
| 109 | N 9 | −0.0200 0.0000 0.0000 | 7.27 | 28.502 | 10 |
| 110 | N 9 | 0.0000 −0.0200 0.0000 | 17.51 | 80.779 | 10 |
| 111 | N 9 | 0.0005 0.0000 −0.0200 | 14.77 | 66.755 | 10 |
| 112 | N 12 | −0.0200 0.0000 0.0000 | 16.94 | 76.154 | 10 |
| 113 | N 12 | 0.0000 −0.0200 0.0000 | 9.77 | 40.488 | 10 |
| 114 | N 12 | 0.0005 0.0000 −0.0200 | 12.14 | 52.629 | 10 |
| 115 | O 15 | −0.0200 0.0000 0.0000 | 4.15 | 13.229 | 10 |
| 116 | O 15 | 0.0000 −0.0200 0.0000 | 8.21 | 32.737 | 10 |
| 117 | O 15 | 0.0005 0.0000 −0.0200 | 6.12 | 22.473 | 10 |
| 118 | O 16 | −0.0200 0.0000 0.0000 | 2.33 | 4.692 | 10 |
| 119 | O 16 | 0.0000 −0.0200 0.0000 | 5.39 | 19.365 | 10 |
| 120 | O 16 | 0.0005 0.0000 −0.0200 | 9.17 | 38.134 | 10 |
| 121 | O 17 | −0.0200 0.0000 0.0000 | 5.01 | 16.932 | 10 |
| 122 | O 17 | 0.0000 −0.0200 0.0000 | 9.23 | 38.718 | 10 |
| 123 | O 17 | 0.0005 0.0000 −0.0200 | 3.66 | 10.481 | 10 |
| 124 | O 18 | −0.0200 0.0000 0.0000 | 2.69 | 5.424 | 10 |
| 125 | O 18 | 0.0000 −0.0200 0.0000 | 10.89 | 45.937 | 10 |
| 126 | O 18 | 0.0005 0.0000 −0.0200 | 5.29 | 18.441 | 10 |
| 127 | O 19 | −0.0200 0.0000 0.0000 | 12.36 | 54.409 | 10 |
| 128 | O 19 | 0.0000 −0.0200 0.0000 | 4.00 | 11.875 | 10 |
| 129 | O 19 | 0.0005 0.0000 −0.0200 | 3.76 | 10.914 | 10 |
| 130 | O 20 | −0.0200 0.0000 0.0000 | 5.95 | 20.622 | 10 |
| 131 | O 20 | 0.0000 −0.0200 0.0000 | 5.16 | 17.670 | 10 |
| 132 | O 20 | 0.0005 0.0000 −0.0200 | 8.95 | 39.838 | 10 |
| 133 | O 21 | −0.0200 0.0000 0.0000 | 8.74 | 34.511 | 10 |
| 134 | O 21 | 0.0000 −0.0200 0.0000 | 4.24 | 13.126 | 10 |
| 135 | O 21 | 0.0005 0.0000 −0.0200 | 6.82 | 27.806 | 10 |
| 136 | O 22 | −0.0200 0.0000 0.0000 | 5.49 | 18.876 | 10 |
| 137 | O 22 | 0.0000 −0.0200 0.0000 | 5.20 | 18.326 | 10 |
| 138 | O 22 | 0.0005 0.0000 −0.0200 | 6.98 | 27.511 | 10 |
| 139 | O 23 | −0.0200 0.0000 0.0000 | 5.84 | 20.928 | 10 |
| 140 | O 23 | 0.0000 −0.0200 0.0000 | 3.35 | 9.540 | 10 |
| 141 | O 23 | 0.0005 0.0000 −0.0200 | 10.46 | 44.344 | 10 |
| 142 | O 24 | −0.0200 0.0000 0.0000 | 7.50 | 29.541 | 10 |
| 143 | O 24 | 0.0000 −0.0200 0.0000 | 6.78 | 25.794 | 10 |
| 144 | O 24 | 0.0005 0.0000 −0.0200 | 3.99 | 12.039 | 10 |
| 145 | O 25 | −0.0200 0.0000 0.0000 | 8.76 | 37.066 | 10 |
| 146 | O 25 | 0.0000 −0.0200 0.0000 | 5.06 | 17.666 | 10 |
| 147 | O 25 | 0.0005 0.0000 −0.0200 | 4.44 | 14.233 | 10 |
| 148 | O 26 | −0.0200 0.0000 0.0000 | 3.40 | 9.114 | 10 |
| 149 | O 26 | 0.0000 −0.0200 0.0000 | 6.02 | 21.389 | 10 |
| 150 | O 26 | 0.0005 0.0000 −0.0200 | 8.21 | 35.175 | 10 |
| 151 | O 27 | −0.0200 0.0000 0.0000 | 5.36 | 17.518 | 10 |
| 152 | O 27 | 0.0000 −0.0200 0.0000 | 10.17 | 46.089 | 10 |
| 153 | O 27 | 0.0005 0.0000 −0.0200 | 3.98 | 12.394 | 10 |
| 154 | O 28 | −0.0200 0.0000 0.0000 | 5.22 | 18.453 | 10 |
| 155 | O 28 | 0.0000 −0.0200 0.0000 | 3.60 | 10.677 | 10 |
| 156 | O 28 | 0.0005 0.0000 −0.0200 | 9.45 | 38.286 | 10 |
| 157 | O 29 | −0.0200 0.0000 0.0000 | 6.92 | 27.513 | 10 |
| 158 | O 29 | 0.0000 −0.0200 0.0000 | 4.22 | 13.683 | 10 |
| 159 | O 29 | 0.0005 0.0000 −0.0200 | 8.79 | 36.040 | 10 |
| 160 | O 32 | −0.0200 0.0000 0.0000 | 3.10 | 7.279 | 10 |
| 161 | O 32 | 0.0000 −0.0200 0.0000 | 9.73 | 41.202 | 10 |
| 162 | O 32 | 0.0005 0.0000 −0.0200 | 7.91 | 31.226 | 10 |
| 163 | O 33 | −0.0200 0.0000 0.0000 | 8.96 | 37.263 | 10 |
| 164 | O 33 | 0.0000 −0.0200 0.0000 | 3.93 | 12.961 | 10 |
| 165 | O 33 | 0.0005 0.0000 −0.0200 | 6.40 | 25.296 | 10 |
| 166 | O 40 | −0.0200 0.0000 0.0000 | 4.11 | 13.173 | 10 |
| 167 | O 40 | 0.0000 −0.0200 0.0000 | 9.70 | 40.908 | 10 |
| 168 | O 40 | 0.0005 0.0000 −0.0200 | 5.15 | 16.842 | 10 |
| 169 | O 47 | −0.0200 0.0000 0.0000 | 7.72 | 30.857 | 10 |
| 170 | O 47 | 0.0000 −0.0200 0.0000 | 4.20 | 13.626 | 10 |
| 171 | O 47 | 0.0005 0.0000 −0.0200 | 6.74 | 26.331 | 10 |
| 172 | Na 53 | −0.0200 0.0000 0.0000 | 2.15 | 3.045 | 10 |
| 173 | Na 53 | 0.0000 −0.0200 0.0000 | 2.10 | 2.925 | 10 |
| 174 | Na 53 | 0.0005 0.0000 −0.0200 | 2.33 | 3.544 | 10 |
| 175 | Na 54 | −0.0200 0.0000 0.0000 | 2.27 | 3.348 | 10 |
| 176 | Na 54 | 0.0000 −0.0200 0.0000 | 2.15 | 2.592 | 10 |
| 177 | Na 54 | 0.0005 0.0000 −0.0200 | 1.75 | 1.112 | 10 |
| 178 | Na 55 | −0.0200 0.0000 0.0000 | 2.23 | 3.386 | 10 |
| 179 | Na 55 | 0.0000 −0.0200 0.0000 | 2.21 | 2.924 | 10 |
| 180 | Na 55 | 0.0005 0.0000 −0.0200 | 2.41 | 4.057 | 10 |
| 181 | Hg 59 | −0.0200 0.0000 0.0000 | 2.97 | 6.766 | 10 |
| 182 | Hg 59 | 0.0000 −0.0200 0.0000 | 2.36 | 3.946 | 10 |
| 183 | Hg 59 | 0.0005 0.0000 −0.0200 | 4.07 | 12.476 | 10 |
| 184 | Hg 60 | −0.0200 0.0000 0.0000 | 2.33 | 3.850 | 10 |
| 185 | Hg 60 | 0.0000 −0.0200 0.0000 | 5.04 | 17.021 | 10 |
| 186 | Hg 60 | 0.0005 0.0000 −0.0200 | 2.88 | 6.331 | 10 |

## The run that the report quotes

```
DAV:   4    -0.593377010248E+03    0.80519E-03   -0.29499E-02  6540   0.892E-01    0.424E-01
DAV:   5    -0.593374588905E+03    0.24213E-02   -0.45676E-03  6270   0.361E-01    0.981E-02
DAV:   6    -0.593374536447E+03    0.52458E-04   -0.15572E-03  6900   0.155E-01    0.417E-02
DAV:   7    -0.593374492467E+03    0.43980E-04   -0.10169E-04  6390   0.441E-02    0.246E-02
DAV:   8    -0.593374446073E+03    0.46395E-04   -0.14375E-05  5625   0.273E-02    0.620E-03
DAV:   9    -0.593374433485E+03    0.12588E-04   -0.49756E-06  4155   0.121E-02    0.410E-03
DAV:  10    -0.593374434408E+03   -0.92304E-06   -0.18027E-06  3270   0.719E-03
   1 F= -.59337443E+03 E0= -.59337443E+03  d E =-.756051E-30
```

```
  FREE ENERGIE OF THE ION-ELECTRON SYSTEM (eV)
  ---------------------------------------------------
  free  energy   TOTEN  =      -593.37443441 eV

  energy  without entropy=     -593.37443441  energy(sigma->0) =     -593.37443441
 POSITION                                       TOTAL-FORCE (eV/Angst)
 -----------------------------------------------------------------------------------
      7.66812      2.21640      9.72278        -0.001420     -0.003729     -0.000219
     -0.01363      6.24284      1.98602         0.030836      0.020460     -0.045178
      3.12328      1.02357      0.29861         0.010144     -0.025428     -0.010443
      0.78158      2.74056      4.28988        -0.009917      0.006059      0.010196
      3.10619      7.89452      7.34628        -0.000405      0.007135     -0.007793
      6.87291      6.76700      7.41892         0.004625      0.003193     -0.002994
      4.95311      2.27498      8.72767        -0.004510      0.003734      0.006838
      4.53121      5.05001     11.41019         0.010917      0.010008      0.002342
      0.89454      5.76531     11.49589        -0.193635      1.609811     -0.030724
      6.75995      1.75887      0.21291        -0.006609     -0.034168      0.002917
      2.70138      6.30142      2.98113         0.007243      0.021857     -0.011397
      6.21015      0.68302      4.65395         0.003781      0.002068     -0.001387
      4.54830      3.86807      4.36252        -0.000382      0.010153      0.011723
      1.44434      4.70946      7.05485        -0.003049      0.003996      0.000590
      4.60737      4.02596      0.39968        -0.009193     -0.003439      0.003637
      1.02916      5.97105     10.22946         0.000201     -0.258676      0.020828
      2.12715      5.18784      3.17063        -0.001028     -0.016961     -0.002684
      6.34267      0.59829     11.51885         0.004029      0.020570      0.006088
      7.40020      0.40294      4.43603         0.008935      0.004660      0.001147
      3.85825      3.46789      5.31363         0.011876      0.005121     -0.024035
      4.01324      2.33710      9.53036         0.010385      0.003979     -0.008985
      1.75123      5.47414      6.07427         0.007094      0.000897     -0.008088
      1.36651      2.44468      3.24504         0.005650     -0.003272     -0.006872
      2.16502      1.79419      0.03051        -0.007701      0.015792     -0.003104
      0.00842      7.45323      7.42869        -0.001040      0.001118      0.002020
      3.02192      7.16530      8.39305        -0.002200      0.008841     -0.011761
      2.50339      0.92535      7.29567         0.013775     -0.020995     -0.000766
      6.41183      6.36223      6.31718         0.001348     -0.001699      0.005005
      3.87358      1.27140      1.25267        -0.006377     -0.000165      0.007325
      7.64607      3.42679      4.28011         0.004126     -0.002102     -0.000476
      6.62533      1.94461      1.47934         0.008113      0.005466      0.010094
      0.89308      6.73958      0.51015         0.090972     -0.546615     -0.210276
      5.28649      0.25904      3.95430        -0.004615     -0.009384     -0.009196
      3.64125      6.36354      2.17844        -0.013668      0.000568      0.012143
      0.25428      4.42938      7.27277        -0.009434      0.003026     -0.000896
      4.63257      3.13885      3.31575         0.000626      0.008141      0.010064
      3.78091      5.29784     10.45613        -0.003889     -0.006980     -0.002834
      5.52734      1.16139      8.53817        -0.003020     -0.006995     -0.002177
      2.36799      4.28548      7.75450         0.005038     -0.011975      0.009552
      5.37622      3.28242      8.11184        -0.003758      0.001193      0.012696
      1.31181      4.62473      0.18995         0.082213     -0.774820      0.200440
      5.48947      5.82063     11.67829        -0.003229     -0.005602     -0.001688
      6.76140      2.71314     11.19865         0.001926      0.016015     -0.015670
      2.27827      7.30886      3.59696         0.007450     -0.006170     -0.013072
      5.15109      4.95179      4.41313        -0.014674     -0.023496     -0.000249
      5.90325      1.44770      5.63453        -0.007518      0.002031      0.009903
      0.48741      2.00849      9.12590        -0.001134      0.003299     -0.004722
      7.16707      6.03494      2.58290        -0.022809     -0.022816      0.028091
      6.28797      6.47112      8.46376        -0.003511     -0.003119      0.001295
      3.04712      8.05240     11.30912         0.000421      0.017154      0.002257
      3.79624      7.49433      6.39517        -0.011470      0.005918      0.023232
      1.24266      2.33579      5.39162        -0.000721     -0.001922     -0.007096
      5.53406      7.61538      1.76194         0.002000     -0.001359     -0.002232
      3.26022      1.18503      4.78596        -0.000861      0.001761     -0.004989
      4.85155      7.47195      9.95565        -0.000063      0.000737     -0.001543
      4.39427      5.21147      6.92284         0.000798      0.003028      0.004739
      2.12043      3.58894      9.94686         0.013082     -0.011723     -0.022020
      2.80293      3.44551      1.75315         0.012856     -0.013224      0.016811
      0.14401      6.03471      4.60320         0.000416      0.001420     -0.003647
      1.10524      0.06043      9.68694        -0.000575     -0.022943      0.049238
      7.51047      2.00827      7.10560        -0.002303      0.000121     -0.001689
      6.54925      4.08687      2.02186        -0.006157      0.010447      0.009693
 -----------------------------------------------------------------------------------
    total drift:                               -0.000544     -0.002583     -0.001598
```

## Frequencies at the wave vectors that the supercell holds, in THz

Further known sources of error: the phonons' missing dipole–dipole term.
